# A shear to the peak of the stress for F1-1: Ga2Ir3Pb3O12

Its self-consistent runs, the preliminary ones and those for corrections included. Energies and band edges depend on the cutoff and k-points, and different programs and functionals share no zero
| Program | Functional | Cutoff (eV) | Cell | Å³/atom | k-points | Energy (eV) | Pressure (GPa) | Largest force (eV/Å) |
| --- | --- | --- | --- | --- | --- | --- | --- | --- |
| Our DFT code | r2scan+rvv10 (spin) | 500 | Pb3Ga2Ir3O12 | 12.206 | 19 | −85981.89174 | −0.676 | 0.0690 |
| Our DFT code | r2scan+rvv10 (spin) | 500 | Pb3Ga2Ir3O12 | 12.162 | 88 | −85981.88379 | 0.012 | 0.0089 |
| Our DFT code | r2scan+rvv10 (spin) | 500 | Pb3Ga2Ir3O12 | 12.162 | 221 | −85981.88111 | 0.014 | 0.0119 |
| Our DFT code | r2scan+rvv10 (spin) | 500 | Pb3Ga2Ir3O12 | 12.162 | 148 | −85981.87131 | 0.180 | 0.0015 |
| Our DFT code | r2scan+rvv10 (spin) | 500 | Pb3Ga2Ir3O12 | 12.283 | 148 | −85981.85033 | −1.451 | 0.0016 |
| Our DFT code | r2scan+rvv10 (spin) | 500 | Pb3Ga2Ir3O12 | 12.283 | 148 | −85981.84911 | −1.539 | 0.0020 |
| Our DFT code | r2scan+rvv10 (spin) | 500 | Pb3Ga2Ir3O12 | 12.283 | 148 | −85981.86386 | −1.140 | 0.0010 |
| Our DFT code | r2scan+rvv10 (spin) | 500 | Pb3Ga2Ir3O12 | 12.162 | 148 | −85981.86393 | 0.116 | 0.0012 |
| Our DFT code | r2scan+rvv10 (spin) | 500 | Pb3Ga2Ir3O12 | 12.162 | 148 | −85981.86652 | 0.185 | 0.0016 |
| Our DFT code | r2scan+rvv10 (spin) | 500 | Pb3Ga2Ir3O12 | 12.183 | 148 | −85981.87246 | −0.009 | 0.0030 |
| Our DFT code | r2scan+rvv10 (spin) | 500 | Pb3Ga2Ir3O12 | 12.182 | 148 | −85981.87246 | 0.003 | 0.0018 |
| Our DFT code | r2scan+rvv10 (spin) | 500 | Pb3Ga2Ir3O12 | 12.241 | 148 | −85981.76780 | 0.386 | 0.0010 |
| Our DFT code | r2scan+rvv10 (spin) | 500 | Pb3Ga2Ir3O12 | 12.270 | 148 | −85981.77024 | 0.125 | 0.0013 |
| Our DFT code | r2scan+rvv10 (spin) | 500 | Pb3Ga2Ir3O12 | 12.287 | 148 | −85981.77063 | 0.002 | 0.0012 |
| Our DFT code | r2scan+rvv10 (spin) | 500 | Pb3Ga2Ir3O12 | 12.424 | 148 | −85981.52192 | 0.146 | 0.0023 |
| Our DFT code | r2scan+rvv10 (spin) | 500 | Pb3Ga2Ir3O12 | 12.447 | 148 | −85981.52412 | −0.047 | 0.0005 |
| Our DFT code | r2scan+rvv10 (spin) | 500 | Pb3Ga2Ir3O12 | 12.442 | 148 | −85981.52428 | 0.003 | 0.0013 |
| Our DFT code | r2scan+rvv10 (spin) | 500 | Pb3Ga2Ir3O12 | 12.594 | 148 | −85981.17528 | −0.533 | 0.0087 |
| Our DFT code | r2scan+rvv10 (spin) | 500 | Pb3Ga2Ir3O12 | 12.542 | 148 | −85981.18106 | 0.022 | 0.0090 |
| Our DFT code | r2scan+rvv10 (spin) | 500 | Pb3Ga2Ir3O12 | 12.545 | 148 | −85981.18086 | 0.014 | 0.0080 |
| Our DFT code | r2scan+rvv10 (spin) | 500 | Pb3Ga2Ir3O12 | 12.645 | 148 | −85980.76623 | 0.090 | 0.0104 |
| Our DFT code | r2scan+rvv10 (spin) | 500 | Pb3Ga2Ir3O12 | 12.652 | 148 | −85980.77249 | 0.123 | 0.0024 |
| Our DFT code | r2scan+rvv10 (spin) | 500 | Pb3Ga2Ir3O12 | 12.671 | 148 | −85980.77424 | 0.112 | 0.0029 |
| Our DFT code | r2scan+rvv10 (spin) | 500 | Pb3Ga2Ir3O12 | 12.704 | 148 | −85980.77500 | 0.076 | 0.0108 |
| Our DFT code | r2scan+rvv10 (spin) | 500 | Pb3Ga2Ir3O12 | 12.732 | 148 | −85980.77517 | 0.028 | 0.0090 |
| Our DFT code | r2scan+rvv10 (spin) | 500 | Pb3Ga2Ir3O12 | 12.766 | 148 | −85980.77509 | 0.010 | 0.0119 |
| Our DFT code | r2scan+rvv10 (spin) | 500 | Pb3Ga2Ir3O12 | 12.801 | 148 | −85980.77496 | −0.022 | 0.0100 |
| Our DFT code | r2scan+rvv10 (spin) | 500 | Pb3Ga2Ir3O12 | 12.494 | 148 | −85981.36346 | 0.038 | 0.0033 |
| Our DFT code | r2scan+rvv10 (spin) | 500 | Pb3Ga2Ir3O12 | 12.497 | 148 | −85981.36342 | −0.018 | 0.0072 |
| Our DFT code | r2scan+rvv10 (spin) | 500 | Pb3Ga2Ir3O12 | 12.674 | 148 | −85980.97671 | −0.389 | 0.0104 |
| Our DFT code | r2scan+rvv10 (spin) | 500 | Pb3Ga2Ir3O12 | 12.635 | 148 | −85980.98010 | −0.133 | 0.0114 |
| Our DFT code | r2scan+rvv10 (spin) | 500 | Pb3Ga2Ir3O12 | 12.592 | 148 | −85980.98211 | 0.092 | 0.0090 |
| Our DFT code | r2scan+rvv10 (spin) | 500 | Pb3Ga2Ir3O12 | 12.603 | 148 | −85980.98217 | −0.010 | 0.0066 |
| Our DFT code | r2scan+rvv10 (spin) | 500 | Pb3Ga2Ir3O12 | 12.574 | 148 | −85981.08327 | −0.009 | 0.0127 |
| Our DFT code | r2scan+rvv10 (spin) | 500 | Pb3Ga2Ir3O12 | 12.702 | 148 | −85980.87509 | −0.235 | 0.0084 |
| Our DFT code | r2scan+rvv10 (spin) | 500 | Pb3Ga2Ir3O12 | 12.671 | 148 | −85980.87779 | −0.144 | 0.0041 |
| Our DFT code | r2scan+rvv10 (spin) | 500 | Pb3Ga2Ir3O12 | 12.631 | 148 | −85980.87852 | 0.047 | 0.0084 |
| Our DFT code | r2scan+rvv10 (spin) | 500 | Pb3Ga2Ir3O12 | 12.640 | 148 | −85980.87853 | −0.028 | 0.0081 |
